# Searches of neighbouring compositions: TiBe2Se3O10

DFT here is VASP in r²SCAN+rVV10. “The potential” is a learned interatomic potential.

BeSeO3, as DFT relaxed it:
P21; a 4.840, b 4.519, c 5.570, α 90.0, β 96.2, γ 90.0
Be 2a 0.830 0.322 0.004
Se 2a 0.281 0.319 0.686
O 2a 0.382 0.750 0.231
O 2a 0.870 0.679 0.060
O 2a 0.763 0.181 0.256
Be has 4 O at 1.60–1.66 Å; Se has 3 O at 1.68–1.78 Å.

The relaxation of BeSeO3 on the coarser k-mesh, printed by the script:
step  energy/eV  volume/Å³  force/(eV/Å)  pressure/GPa  cycles
   1  -88.58674    121.605        0.8548         2.654       8
   2  -88.58294    119.185        0.8313         3.101       9
   3  -88.61565    121.824        0.0407        -0.058      12
   4   -88.6155    120.776        0.0369         0.105       9
   5  -88.61646    121.107        0.0025         0.024       9

VASP's OSZICAR for BeSeO3, on the final 5×5×4 k-mesh:
       N       E                     dE             d eps       ncg     rms          rms(c)
DAV:   1    -0.886444285530E+02   -0.88644E+02   -0.18666E+00  4432   0.167E+01    0.143E+00
DAV:   2    -0.886173745439E+02    0.27054E-01   -0.87159E-02  4968   0.336E+00    0.493E-01
DAV:   3    -0.886168686362E+02    0.50591E-03   -0.13053E-02  4440   0.691E-01    0.249E-01
DAV:   4    -0.886164830998E+02    0.38554E-03   -0.25970E-03  5096   0.501E-01    0.925E-02
DAV:   5    -0.886164192229E+02    0.63877E-04   -0.30688E-04  5040   0.243E-01    0.284E-02
DAV:   6    -0.886164268333E+02   -0.76104E-05   -0.10520E-04  4880   0.840E-02    0.129E-02
DAV:   7    -0.886164284323E+02   -0.15991E-05   -0.11400E-05  4280   0.525E-02
   1 F= -.88616428E+02 E0= -.88616428E+02  d E =-.270192E-24

BeSe2O5, as DFT relaxed it:
Cc; a 12.114, b 4.519, c 8.313, α 90.0, β 107.1, γ 90.0
Be 4a 0.247 0.756 0.628
Se 4a 0.107 0.419 0.778
Se 4a 0.380 0.753 0.077
O 4a 0.127 0.322 0.980
O 4a 0.497 0.193 0.774
O 4a 0.217 0.660 0.799
O 4a 0.273 0.894 0.145
O 4a 0.366 0.391 0.110
Be has 4 O at 1.61–1.64 Å; Se has 3 O at 1.68–1.84 Å.

The relaxation of BeSe2O5 on the coarser k-mesh, printed by the script:
step   energy/eV  volume/Å³  force/(eV/Å)  pressure/GPa  cycles
   1  -144.65071    217.566         0.761         2.593       8
   2  -144.64455    221.944        0.7464         2.033      13
   3  -144.69855    217.189        0.0468         0.102      10
   4  -144.69879     217.54        0.0219         0.005       9
   5   -144.6992    217.465        0.0076        -0.014      10

VASP's OSZICAR for BeSe2O5, on the final 6×4×3 k-mesh:
       N       E                     dE             d eps       ncg     rms          rms(c)
DAV:   1    -0.144701942923E+03   -0.14470E+03   -0.24859E+00  6670   0.174E+01    0.123E+00
DAV:   2    -0.144700669360E+03    0.12736E-02   -0.13795E-01  6820   0.254E+00    0.630E-01
DAV:   3    -0.144699111664E+03    0.15577E-02   -0.11996E-02  6796   0.803E-01    0.297E-01
DAV:   4    -0.144699338759E+03   -0.22709E-03   -0.34339E-03  7092   0.376E-01    0.612E-02
DAV:   5    -0.144699350414E+03   -0.11655E-04   -0.22818E-04  6836   0.204E-01    0.254E-02
DAV:   6    -0.144699365932E+03   -0.15518E-04   -0.60375E-05  7140   0.573E-02    0.115E-02
DAV:   7    -0.144699369035E+03   -0.31036E-05   -0.75103E-06  3452   0.281E-02
   1 F= -.14469937E+03 E0= -.14469937E+03  d E =-.787318E-25

TiSeO4, as DFT relaxed it:
P21/c; a 4.949, b 5.116, c 12.286, α 90.0, β 105.4, γ 90.0
Ti 4e 0.393 0.286 0.435
Se 4e 0.174 0.346 0.164
O 4e 0.034 0.113 0.348
O 4e 0.410 0.422 0.290
O 4e 0.378 0.064 0.574
O 4e 0.260 0.934 0.992
Ti has 6 O at 1.79–2.14 Å; Se has 3 O at 1.69–1.75 Å; Ti–Ti contacts of 2.75 Å.

The relaxation of TiSeO4 on the coarser k-mesh, printed by the script:
step   energy/eV  volume/Å³  force/(eV/Å)  pressure/GPa  cycles
   1  -258.69324    298.476        0.6659          2.16      11
   2  -258.66476    304.476        0.6724         0.892      11
   3  -258.73638    300.429        0.0483        -0.116      11
   4   -258.7318    299.748        0.1061         0.019      11
   5  -258.73891    299.842        0.0197         0.193      11

VASP's OSZICAR for TiSeO4, on the final 5×5×2 k-mesh:
       N       E                     dE             d eps       ncg     rms          rms(c)
DAV:   1    -0.259525490293E+03   -0.25953E+03   -0.47252E+00  7208   0.297E+01    0.548E+00
DAV:   2    -0.258900338122E+03    0.62515E+00   -0.18077E+00  7560   0.227E+01    0.321E+00
DAV:   3    -0.258742174176E+03    0.15816E+00   -0.25152E-01  7480   0.879E+00    0.771E-01
DAV:   4    -0.258743290958E+03   -0.11168E-02   -0.88901E-02  7896   0.238E+00    0.308E-01
DAV:   5    -0.258741788343E+03    0.15026E-02   -0.93761E-03  7624   0.125E+00    0.153E-01
DAV:   6    -0.258742051112E+03   -0.26277E-03   -0.18853E-03  7768   0.285E-01    0.534E-02
DAV:   7    -0.258742021481E+03    0.29631E-04   -0.24149E-04  7408   0.201E-01    0.201E-02
DAV:   8    -0.258742024790E+03   -0.33092E-05   -0.50662E-05  5624   0.575E-02
   1 F= -.25874202E+03 E0= -.25874202E+03  d E =-.168410E-12

TiBeSe2O7, as DFT relaxed it:
P-1; a 6.768, b 7.248, c 7.253, α 74.9, β 67.2, γ 65.7
Ti 2i 0.991 0.894 0.374
Be 2i 0.586 0.445 0.745
Se 2i 0.368 0.859 0.885
Se 2i 0.869 0.514 0.287
O 2i 0.423 0.343 0.221
O 2i 0.151 0.885 0.801
O 2i 0.260 0.746 0.126
O 2i 0.180 0.262 0.642
O 2i 0.832 0.961 0.624
O 2i 0.648 0.588 0.202
O 2i 0.782 0.380 0.524
Ti has 6 O at 1.79–2.13 Å; Be has 4 O at 1.58–1.67 Å; Se has 3 O at 1.66–1.75 Å; Ti–Ti contacts of 2.74 Å.

The relaxation of TiBeSe2O7 on the coarser k-mesh, printed by the script:
step   energy/eV  volume/Å³  force/(eV/Å)  pressure/GPa  cycles
   1  -217.32209    296.099        0.7945         2.183       9
   2  -217.31197    302.052         0.801         1.457      11
   3  -217.37133    297.317          0.05        -0.006      12
   4  -217.37137     296.98         0.076        -0.079      11
   5  -217.37476    296.697        0.0183         0.075      10

VASP's OSZICAR for TiBeSe2O7, on the final 4×4×4 k-mesh:
       N       E                     dE             d eps       ncg     rms          rms(c)
DAV:   1    -0.217932907066E+03   -0.21793E+03   -0.42462E+00 12856   0.269E+01    0.474E+00
DAV:   2    -0.217506449638E+03    0.42646E+00   -0.14095E+00 13152   0.198E+01    0.294E+00
DAV:   3    -0.217377952089E+03    0.12850E+00   -0.21633E-01 12688   0.758E+00    0.671E-01
DAV:   4    -0.217376284247E+03    0.16678E-02   -0.53195E-02 12752   0.171E+00    0.257E-01
DAV:   5    -0.217375959194E+03    0.32505E-03   -0.35782E-03 12088   0.634E-01    0.132E-01
DAV:   6    -0.217375946498E+03    0.12696E-04   -0.13384E-03 12912   0.350E-01    0.348E-02
DAV:   7    -0.217375963415E+03   -0.16917E-04   -0.14941E-04 11400   0.105E-01    0.185E-02
DAV:   8    -0.217375969359E+03   -0.59431E-05   -0.17591E-05  6880   0.575E-02
   1 F= -.21737597E+03 E0= -.21737597E+03  d E =-.497092E-60

SeO2, as DFT relaxed it:
P42/mbc; a 8.278, b 8.278, c 5.065, α 90.0, β 90.0, γ 90.0
Se 8h 0.293 0.365 0.500
O 8h 0.328 0.559 0.500
O 8g 0.137 0.363 0.250
Se has 3 O at 1.64–1.81 Å.

The relaxation of SeO2 on the coarser k-mesh, printed by the script:
step   energy/eV  volume/Å³  force/(eV/Å)  pressure/GPa  cycles
   1   -223.5078    369.929         0.175        -1.127       9
   2  -223.56247    362.568        0.1992        -0.754      12
   3  -223.62285    347.287        0.0813         0.202      11
   4  -223.62374    347.027        0.0134         0.024      10

VASP's OSZICAR for SeO2, on the final 5×3×3 k-mesh:
       N       E                     dE             d eps       ncg     rms          rms(c)
DAV:   1    -0.223659882014E+03   -0.22366E+03   -0.29389E+00  2592   0.151E+01    0.148E+00
DAV:   2    -0.223638840688E+03    0.21041E-01   -0.26372E-01  2880   0.392E+00    0.798E-01
DAV:   3    -0.223638977130E+03   -0.13644E-03   -0.38000E-02  2712   0.102E+00    0.448E-01
DAV:   4    -0.223639726078E+03   -0.74895E-03   -0.10246E-02  2896   0.667E-01    0.141E-01
DAV:   5    -0.223639560915E+03    0.16516E-03   -0.96161E-04  2992   0.438E-01    0.461E-02
DAV:   6    -0.223639622099E+03   -0.61184E-04   -0.35070E-04  2744   0.103E-01    0.237E-02
DAV:   7    -0.223639632355E+03   -0.10256E-04   -0.19171E-05  1792   0.562E-02    0.816E-03
DAV:   8    -0.223639634601E+03   -0.22460E-05   -0.16170E-05  1200   0.404E-02
   1 F= -.22363963E+03 E0= -.22363963E+03  d E =-.484772E-21

TiO2, as DFT relaxed it:
Pbcn; a 4.532, b 5.499, c 4.885, α 90.0, β 90.0, γ 90.0
Ti 4c 0.500 0.676 0.750
O 8d 0.729 0.617 0.081
Ti has 6 O at 1.87–2.09 Å.

The relaxation of TiO2 on the coarser k-mesh, printed by the script:
step   energy/eV  volume/Å³  force/(eV/Å)  pressure/GPa  cycles
   1   -146.4477    122.665        0.0333        -1.544       9
   2  -146.45298    121.732        0.0079         0.052      11

VASP's OSZICAR for TiO2, on the final 5×5×4 k-mesh:
       N       E                     dE             d eps       ncg     rms          rms(c)
DAV:   1    -0.146882243445E+03   -0.14688E+03   -0.21567E+00  7760   0.201E+01    0.439E+00
DAV:   2    -0.146546201068E+03    0.33604E+00   -0.78334E-01  8112   0.176E+01    0.253E+00
DAV:   3    -0.146453880632E+03    0.92320E-01   -0.11170E-01  8208   0.629E+00    0.504E-01
DAV:   4    -0.146453544966E+03    0.33567E-03   -0.18204E-02  7952   0.104E+00    0.118E-01
DAV:   5    -0.146453271008E+03    0.27396E-03   -0.12529E-03  7808   0.374E-01    0.687E-02
DAV:   6    -0.146453297768E+03   -0.26760E-04   -0.85180E-05  7648   0.660E-02    0.146E-02
DAV:   7    -0.146453291508E+03    0.62601E-05   -0.12604E-05  4656   0.400E-02    0.639E-03
DAV:   8    -0.146453289601E+03    0.19070E-05   -0.15170E-06  3456   0.250E-02
   1 F= -.14645329E+03 E0= -.14645329E+03  d E =-.271111E-45

The lowest states of the two searches for BeSeO3, in the potential:
group    atoms  Å³/atom  meV/atom
P21         10    12.16       0.0
P21         10    12.17       0.0
P212121     20    12.32       1.5
P21         20    12.33       1.5
Pna21       20    12.39       2.4
P21         10    11.15       4.6
P21         10    11.15       4.6
C2          20    12.21       8.1
C2          20    12.21       8.1
P1          30    12.27       9.6
P21/c       20    11.59      11.7
P21         20    12.99      12.3

The lowest of them:
P21; a 4.822, b 4.509, c 5.623, α 90.0, β 96.0, γ 90.0
Be 2a 0.830 0.822 0.005
Se 2a 0.281 0.819 0.691
O 2a 0.384 0.252 0.227
O 2a 0.870 0.178 0.061
O 2a 0.765 0.679 0.254
Be has 4 O at 1.60–1.66 Å; Se has 3 O at 1.66–1.76 Å.

The lowest states of the two searches for BeSe2O5, in the potential:
group  atoms  Å³/atom  meV/atom
Cc        16    13.60       0.0
C2         8    13.83       2.6
C2         8    13.83       2.6
Cc        16    13.40       5.2
P1        32    13.57       6.6
P21       16    13.49       6.8
P1        32    13.94       9.8
P21       16    13.96      10.5
P1        32    14.03      14.8
C2        16    13.87      15.0
P1         8    13.65      17.9
P1         8    13.66      17.9

The lowest of them:
Cc; a 12.052, b 4.515, c 8.368, α 90.0, β 107.1, γ 90.0
Be 4a 0.253 0.250 0.373
Se 4a 0.393 0.919 0.220
Se 4a 0.119 0.259 0.920
O 4a 0.373 0.827 0.021
O 4a 0.003 0.688 0.227
O 4a 0.283 0.157 0.203
O 4a 0.227 0.400 0.857
O 4a 0.134 0.899 0.889
Be has 4 O at 1.61–1.64 Å; Se has 3 O at 1.66–1.82 Å.

The lowest states of the two searches for TiSe2O6, in the potential:
group  atoms  Å³/atom  meV/atom
P21/c     18    13.56       0.0
P21/c     18    13.56       0.0
P21/c     18    15.09       8.6
P21/c     18    15.08       8.6
P21       18    13.50      10.5
P21       18    13.50      10.5
P21/c     18    15.29      11.7
P21/c     18    15.29      11.7
P3        27    13.47      12.9
P3        27    13.47      12.9
P21/c     18    13.68      14.8
P21/c     18    13.67      14.8

The lowest of them:
P21/c; a 4.704, b 8.244, c 6.702, α 90.0, β 110.1, γ 90.0
Ti 2b 0.500 0.000 0.000
Se 4e 0.130 0.640 0.827
O 4e 0.399 0.548 0.754
O 4e 0.759 0.163 0.168
O 4e 0.165 0.345 0.405
Ti has 6 O at 1.90–1.96 Å; Se has 3 O at 1.68–1.70 Å.

The lowest states of the two searches for TiSeO4, in the potential:
group  atoms  Å³/atom  meV/atom
P21/c     24    12.44       0.0
P21/c     24    12.44       0.0
P1        48    12.76      14.4
C2/c      24    12.84      14.8
C2/c      48    12.84      14.8
P-1       48    12.78      15.7
P-1       48    12.78      15.7
P-1       48    12.78      15.7
P-1       48    12.78      15.7
C2        12    13.11      16.0
C2        12    13.11      16.0
Ima2      12    13.13      16.0

The lowest of them:
P21/c; a 4.947, b 5.110, c 12.241, α 90.0, β 105.3, γ 90.0
Ti 4e 0.389 0.786 0.935
Se 4e 0.176 0.849 0.664
O 4e 0.034 0.613 0.848
O 4e 0.408 0.925 0.790
O 4e 0.377 0.562 0.074
O 4e 0.260 0.435 0.492
Ti has 5 O at 1.78–2.06 Å, not counting longer bonds; Se has 3 O at 1.68–1.74 Å; Ti–Ti contacts of 2.75 Å.

The lowest states of the two searches for Be2SeO4, in the potential:
group  atoms  Å³/atom  meV/atom
P21       28    11.74       0.0
P21       14    11.74       0.1
Cc        14    13.08       0.4
Cmc21     14    11.38       0.8
P1        14    13.09       4.1
P1        14    12.23       8.0
P1        14    12.38       8.5
P1        14    11.11       8.5
P1        14    11.52      10.8
P1        14    10.64      11.2
Cc        14    10.57      16.6
P1        42    11.41      17.5

The lowest of them:
P21; a 7.281, b 4.581, c 10.318, α 90.0, β 107.1, γ 90.0
Be 2a 0.907 0.571 0.472
Be 2a 0.294 0.544 0.543
Be 2a 0.407 0.472 0.970
Be 2a 0.794 0.445 0.041
Se 2a 0.007 0.950 0.188
Se 2a 0.508 0.048 0.689
O 2a 0.340 0.487 0.400
O 2a 0.291 0.899 0.579
O 2a 0.091 0.400 0.526
O 2a 0.046 0.804 0.831
O 2a 0.840 0.382 0.898
O 2a 0.791 0.799 0.079
O 2a 0.591 0.301 0.024
O 2a 0.548 0.902 0.328
Be has 3 or 4 O at 1.51–1.67 Å; Se has 3 O at 1.65–1.78 Å.

The lowest states of the two searches for Be3Se2O7, in the potential:
group  atoms  Å³/atom  meV/atom
P-1       24    11.58       0.0
C2        24    11.51       6.5
P21       48    11.23      11.9
P1        24    11.70      12.2
P1        48    11.24      17.7
Cm        24    12.21      19.8
Cm        24    12.21      19.8
P1        24    11.29      20.0
C2/m      24    12.44      22.3
P-1       24    12.64      24.8
Pm        24    12.54      25.3
P21/m     24    12.56      25.4

The lowest of them:
P-1; a 4.689, b 7.281, c 8.428, α 103.5, β 95.5, γ 92.2
Be 2i 0.165 0.719 0.065
Be 2i 0.272 0.137 0.809
Be 2i 0.662 0.656 0.877
Se 2i 0.268 0.068 0.335
Se 2i 0.886 0.508 0.278
O 2i 0.089 0.944 0.709
O 2i 0.619 0.097 0.832
O 2i 0.850 0.767 0.031
O 2i 0.358 0.274 0.295
O 2i 0.325 0.611 0.903
O 2i 0.818 0.446 0.815
O 2i 0.754 0.719 0.323
Be has 4 O at 1.53–1.74 Å; Se has 3 O at 1.65–1.77 Å.

The lowest states of the two searches for Be4Se3O10, in the potential:
group  atoms  Å³/atom  meV/atom
P1        17    11.91       0.0
P1        17    12.00       5.1
P1        17    11.99      11.8
P1        17    12.12      14.0
P1        17    11.90      16.8
P1        17    11.93      17.7
P1        17    12.17      18.2
R3c       34    12.85      18.2
P1        17    12.22      18.6
P1        34    12.00      19.6
P1        17    11.87      20.4
P1        34    11.97      22.0

The lowest of them:
P1; a 4.732, b 6.911, c 7.264, α 64.2, β 71.8, γ 77.7
Be 0.319 0.209 0.535
Be 0.958 0.079 0.390
Be 0.023 0.833 0.716
Be 0.746 0.204 0.740
Se 0.940 0.620 0.429
Se 0.400 0.854 0.933
Se 0.533 0.277 0.110
O 0.610 0.143 0.360
O 0.319 0.747 0.792
O 0.272 0.471 0.412
O 0.017 0.808 0.501
O 0.011 0.103 0.593
O 0.438 0.122 0.747
O 0.741 0.113 0.993
O 0.187 0.202 0.174
O 0.754 0.754 0.920
O 0.732 0.460 0.654
Be has 4 O at 1.57–1.69 Å; Se has 3 O at 1.66–1.76 Å.

The lowest states of the two searches for TiBeSeO5, in the potential:
group  atoms  Å³/atom  meV/atom
P-1       16    11.61       0.0
P1        32    11.65      10.4
P1        32    11.73      14.2
P21       16    11.08      18.4
P-1       32    11.48      19.2
P-1       32    11.48      19.2
P-1       16    11.40      20.6
P-1       16    11.39      20.6
C2        16    11.48      25.8
P1        32    11.80      31.3
P1        32    11.41      41.0
Pc        16    11.00      41.8

The lowest of them:
P-1; a 4.726, b 4.885, c 8.378, α 85.0, β 78.1, γ 79.4
Ti 2i 0.433 0.246 0.589
Be 2i 0.031 0.206 0.329
Se 2i 0.184 0.715 0.121
O 2i 0.062 0.093 0.726
O 2i 0.687 0.892 0.586
O 2i 0.495 0.695 0.193
O 2i 0.108 0.393 0.161
O 2i 0.755 0.382 0.447
Ti has 6 O at 1.89–2.11 Å; Be has 4 O at 1.61–1.73 Å; Se has 3 O at 1.67–1.75 Å; Ti–Ti contacts of 2.84–2.89 Å.

The lowest states of the two searches for TiBeSe2O7, in the potential:
group  atoms  Å³/atom  meV/atom
P-1       22    13.46       0.0
P-1       22    12.92       0.8
P21       22    12.66       4.3
P1        22    12.60       4.3
P-1       22    12.95       6.2
P1        22    12.72       6.9
P21       22    13.32       8.4
P1        22    12.87       8.7
P21       44    12.52      10.2
P21       22    12.52      10.6
P1        22    14.01      12.0
P-1       22    12.69      16.8

The lowest of them:
P-1; a 6.789, b 7.233, c 7.234, α 74.8, β 65.6, γ 67.3
Ti 2i 0.010 0.624 0.108
Be 2i 0.413 0.255 0.554
Se 2i 0.635 0.114 0.142
Se 2i 0.136 0.712 0.484
O 2i 0.574 0.782 0.658
O 2i 0.849 0.198 0.116
O 2i 0.741 0.873 0.253
O 2i 0.820 0.357 0.738
O 2i 0.167 0.377 0.040
O 2i 0.358 0.793 0.409
O 2i 0.215 0.476 0.618
Ti has 5 O at 1.77–2.09 Å, not counting longer bonds; Be has 4 O at 1.58–1.67 Å; Se has 3 O at 1.65–1.74 Å; Ti–Ti contacts of 2.74 Å.

The lowest states of the two searches for TiBeSe3O9, in the potential:
group  atoms  Å³/atom  meV/atom
P-1       28    14.82       0.0
P1        14    13.35       0.4
P1        14    13.36       0.4
P1        56    13.33       8.4
P63       28    13.66       9.6
P63       28    13.66       9.6
P1        28    13.64      10.2
P1        56    13.16      10.5
P1        28    13.86      12.1
P1        28    13.59      12.5
P-1       28    13.80      13.4
P1        14    14.35      17.8

The lowest of them:
P-1; a 7.714, b 7.808, c 8.765, α 102.9, β 103.5, γ 118.6
Ti 2i 0.293 0.624 0.920
Be 2i 0.463 0.124 0.567
Se 2i 0.167 0.434 0.230
Se 2i 0.633 0.937 0.797
Se 2i 0.791 0.838 0.237
O 2i 0.591 0.014 0.631
O 2i 0.232 0.468 0.061
O 2i 0.601 0.805 0.067
O 2i 0.248 0.057 0.597
O 2i 0.610 0.368 0.605
O 2i 0.239 0.828 0.042
O 2i 0.313 0.415 0.777
O 2i 0.619 0.204 0.215
O 2i 0.004 0.523 0.228
Ti has 6 O at 1.90–1.99 Å; Be has 4 O at 1.59–1.67 Å; Se has 3 O at 1.66–1.71 Å.

The lowest states of the two searches for TiBe2Se2O8, in the potential:
group  atoms  Å³/atom  meV/atom
P-1       26    12.25       0.0
P-1       26    12.25       0.0
P1        26    12.49       5.7
P1        13    13.20       7.9
P1        39    12.52       8.1
P-1       26    12.76      11.4
P-1       26    12.76      11.4
C2/c      26    12.59      12.5
C2/c      26    12.59      12.5
P1        13    12.85      12.6
P1        26    12.66      16.1
P1        26    11.96      16.4

The lowest of them:
P-1; a 7.189, b 7.312, c 7.381, α 65.7, β 69.7, γ 67.7
Ti 2i 0.857 0.971 0.232
Be 2i 0.773 0.304 0.882
Be 2i 0.847 0.664 0.171
Se 2i 0.753 0.317 0.483
Se 2i 0.636 0.755 0.840
O 2i 0.855 0.197 0.697
O 2i 0.681 0.665 0.072
O 2i 0.789 0.100 0.433
O 2i 0.988 0.201 0.960
O 2i 0.661 0.541 0.794
O 2i 0.939 0.418 0.304
O 2i 0.634 0.173 0.083
O 2i 0.724 0.789 0.348
Ti has 3 O at 1.70–2.01 Å, not counting longer bonds; Be has 4 O at 1.56–1.70 Å; Se has 3 O at 1.66–1.75 Å.

The lowest states of the two searches for Ti2Se3O10, in the potential:
group  atoms  Å³/atom  meV/atom
P1        15    14.09       0.0
Cc        30    13.19       4.5
P1        15    14.18       8.0
P1        15    14.00       8.5
Cc        30    13.16       9.7
P1        15    13.71      10.6
P1        15    14.67      10.8
P21       30    13.69      13.6
P1        30    14.17      19.8
P1        15    13.86      20.6
P1        15    13.51      22.9
P1        30    13.46      24.2

The lowest of them:
P1; a 4.873, b 6.221, c 7.787, α 67.6, β 88.8, γ 76.4
Ti 0.355 0.879 0.174
Ti 0.811 0.210 0.811
Se 0.019 0.531 0.432
Se 0.461 0.950 0.711
Se 0.577 0.369 0.135
O 0.553 0.216 0.603
O 0.033 0.079 0.022
O 0.301 0.599 0.126
O 0.107 0.030 0.700
O 0.721 0.674 0.293
O 0.545 0.417 0.905
O 0.578 0.944 0.927
O 0.167 0.768 0.395
O 0.898 0.502 0.645
O 0.427 0.134 0.232
Ti has 6 O at 1.78–2.14 Å; Se has 3 O at 1.67–1.76 Å.
